# More states and competing phases in DFT: Zn4Cu5Si2

DFT here is VASP in r²SCAN+rVV10.

S2, as DFT relaxed it:
Pccm; a 5.801, b 8.557, c 5.629, α 90.0, β 90.0, γ 90.0
Zn 4q 0.694 0.133 0.500
Zn 4q 0.225 0.499 0.500
Si 4q 0.737 0.835 0.500
Cu 4k 0.000 0.699 0.250
Cu 2e 0.000 0.000 0.750
Cu 4l 0.500 0.339 0.750
Zn has 8 or 11 neighbours at 2.52–2.81 Å; Si has 8 neighbours at 2.38–2.56 Å; Cu has 12 or 13 neighbours at 2.38–2.92 Å.

The relaxation of S2 on the coarser k-mesh, printed by the script:
step   energy/eV  volume/Å³  force/(eV/Å)  pressure/GPa  cycles
   1  -209.36012    285.249        0.0797        -2.875      14
   2  -209.43452      279.4        0.0318         -0.12      15

VASP's OSZICAR for S2, on the final 6×6×4 k-mesh:
       N       E                     dE             d eps       ncg     rms          rms(c)
DAV:   1    -0.211086871374E+03   -0.21109E+03   -0.13925E+01 23136   0.324E+01    0.148E+01
DAV:   2    -0.210363133105E+03    0.72374E+00   -0.18990E+01 19696   0.553E+01    0.111E+01
DAV:   3    -0.209360126039E+03    0.10030E+01   -0.42296E+00 20506   0.312E+01    0.184E+00
DAV:   4    -0.209380165175E+03   -0.20039E-01   -0.24624E-01 21918   0.744E+00    0.152E+00
DAV:   5    -0.209382719737E+03   -0.25546E-02   -0.47232E-02 18372   0.369E+00    0.917E-01
DAV:   6    -0.209381486999E+03    0.12327E-02   -0.20907E-02 20032   0.245E+00    0.235E-01
DAV:   7    -0.209381540374E+03   -0.53375E-04   -0.66420E-03 22416   0.108E+00    0.154E-01
DAV:   8    -0.209381598026E+03   -0.57652E-04   -0.90106E-04 19536   0.305E-01    0.143E-01
DAV:   9    -0.209381578219E+03    0.19807E-04   -0.19744E-04 17488   0.170E-01    0.589E-02
DAV:  10    -0.209381608028E+03   -0.29809E-04   -0.47665E-05 16720   0.119E-01    0.254E-02
DAV:  11    -0.209381608537E+03   -0.50979E-06   -0.15773E-05  9416   0.829E-02
   1 F= -.20938161E+03 E0= -.20937360E+03  d E =-.160125E-01

S3, as DFT relaxed it:
C2/m; a 17.105, b 5.545, c 5.866, α 90.0, β 90.1, γ 90.0
Zn 4i 0.423 0.000 0.215
Zn 4i 0.440 0.500 0.823
Zn 4i 0.246 0.000 0.719
Zn 4i 0.243 0.500 0.724
Si 4i 0.087 0.000 0.753
Si 4i 0.076 0.500 0.221
Cu 4h 0.000 0.248 0.500
Cu 8j 0.351 0.255 0.528
Cu 8j 0.171 0.755 0.016
Zn has 8 to 12 neighbours at 2.51–2.86 Å; Si has 8 or 9 neighbours at 2.39–2.72 Å; Cu has 12 neighbours at 2.39–2.83 Å.

The relaxation of S3 on the coarser k-mesh, printed by the script:
step   energy/eV  volume/Å³  force/(eV/Å)  pressure/GPa  cycles
   1  -209.24409    284.557        0.1531        -2.968      15
   2  -209.31663    277.708        0.0226         0.232      16
   3  -209.31719    278.169        0.0133         0.019      14

VASP's OSZICAR for S3, on the final 6×6×4 k-mesh:
       N       E                     dE             d eps       ncg     rms          rms(c)
DAV:   1    -0.211278682448E+03   -0.21128E+03   -0.15336E+01 34624   0.344E+01    0.157E+01
DAV:   2    -0.210439266630E+03    0.83942E+00   -0.21408E+01 30552   0.629E+01    0.119E+01
DAV:   3    -0.209281603624E+03    0.11577E+01   -0.48409E+00 29924   0.345E+01    0.186E+00
DAV:   4    -0.209305800841E+03   -0.24197E-01   -0.28685E-01 31312   0.864E+00    0.158E+00
DAV:   5    -0.209308901866E+03   -0.31010E-02   -0.60723E-02 26676   0.411E+00    0.990E-01
DAV:   6    -0.209308318104E+03    0.58376E-03   -0.22491E-02 29136   0.254E+00    0.247E-01
DAV:   7    -0.209308355897E+03   -0.37793E-04   -0.88904E-03 30264   0.180E+00    0.146E-01
DAV:   8    -0.209308436372E+03   -0.80474E-04   -0.12593E-03 29232   0.484E-01    0.140E-01
DAV:   9    -0.209308427448E+03    0.89234E-05   -0.17159E-04 30496   0.169E-01    0.923E-02
DAV:  10    -0.209308430740E+03   -0.32921E-05   -0.65590E-05 26320   0.239E-01
   1 F= -.20930843E+03 E0= -.20929899E+03  d E =-.188804E-01

S5, as DFT relaxed it:
Cm; a 11.801, b 11.078, c 10.337, α 90.0, β 124.6, γ 90.0
Zn 2a 0.786 0.000 0.331
Zn 4b 0.647 0.251 0.013
Zn 2a 0.848 0.500 0.984
Zn 4b 0.855 0.748 0.986
Zn 4b 0.720 0.749 0.651
Zn 2a 0.901 0.000 0.622
Zn 2a 0.596 0.500 0.377
Zn 4b 0.281 0.745 0.349
Zn 2a 0.359 0.500 0.988
Zn 2a 0.143 0.000 0.010
Zn 2a 0.889 0.500 0.610
Zn 2a 0.601 0.000 0.380
Si 4b 0.563 0.752 0.347
Si 4b 0.437 0.752 0.651
Si 2a 0.714 0.500 0.676
Si 2a 0.653 0.000 0.021
Si 2a 0.783 0.500 0.323
Si 2a 0.715 0.000 0.672
Cu 4b 0.136 0.381 0.803
Cu 4b 0.503 0.626 0.501
Cu 4b 0.866 0.124 0.197
Cu 4b 0.573 0.626 0.159
Cu 4b 0.935 0.381 0.845
Cu 4b 0.928 0.126 0.840
Cu 4b 0.634 0.625 0.798
Cu 4b 0.569 0.879 0.154
Cu 4b 0.363 0.876 0.200
Cu 4b 0.500 0.877 0.501
Zn has 8 to 12 neighbours at 2.48–2.89 Å; Si has 8 to 12 neighbours at 2.38–2.78 Å; Cu has 12 neighbours at 2.38–2.83 Å.

The relaxation of S5 on the coarser k-mesh, printed by the script:
step   energy/eV  volume/Å³  force/(eV/Å)  pressure/GPa  cycles
   1  -418.29344    568.926        0.0842        -2.974      13
   2  -418.44015    555.814        0.0287         0.158      15
   3   -418.4398     556.45        0.0076        -0.094      15

VASP's OSZICAR for S5, on the final 5×5×4 k-mesh:
       N       E                     dE             d eps       ncg     rms          rms(c)
DAV:   1    -0.419511529828E+03   -0.41951E+03   -0.15473E+01 49240   0.347E+01    0.957E+00
DAV:   2    -0.418757573548E+03    0.75396E+00   -0.84054E+00 35696   0.324E+01    0.649E+00
DAV:   3    -0.418576071746E+03    0.18150E+00   -0.15186E+00 37232   0.141E+01    0.268E+00
DAV:   4    -0.418581406355E+03   -0.53346E-02   -0.21568E-01 37600   0.683E+00    0.190E+00
DAV:   5    -0.418579601009E+03    0.18053E-02   -0.48376E-02 38168   0.377E+00    0.715E-01
DAV:   6    -0.418579204899E+03    0.39611E-03   -0.21525E-02 41192   0.247E+00    0.451E-01
DAV:   7    -0.418579172940E+03    0.31958E-04   -0.71313E-03 42544   0.111E+00    0.249E-01
DAV:   8    -0.418579248724E+03   -0.75784E-04   -0.23399E-03 35160   0.527E-01    0.113E-01
DAV:   9    -0.418579248542E+03    0.18260E-06   -0.61255E-04 46424   0.166E-01    0.840E-02
DAV:  10    -0.418579180100E+03    0.68442E-04   -0.15752E-04 33008   0.151E-01    0.401E-02
DAV:  11    -0.418579151810E+03    0.28290E-04   -0.34617E-05 20384   0.105E-01    0.259E-02
DAV:  12    -0.418579142945E+03    0.88650E-05   -0.27101E-05 17208   0.519E-02
   1 F= -.41857914E+03 E0= -.41856188E+03  d E =-.345222E-01

S6, as DFT relaxed it:
P-42c; a 5.726, b 5.726, c 17.080, α 90.0, β 90.0, γ 90.0
Zn 8n 0.745 0.302 0.817
Zn 8n 0.762 0.764 0.000
Si 8n 0.740 0.253 0.168
Cu 4k 0.000 0.000 0.600
Cu 2d 0.500 0.000 0.750
Cu 4m 0.500 0.000 0.906
Cu 4l 0.500 0.500 0.920
Cu 4m 0.500 0.000 0.087
Cu 2a 0.000 0.000 0.250
Zn has 8 or 10 neighbours at 2.48–2.71 Å; Si has 8 neighbours at 2.38–2.56 Å; Cu has 12 to 14 neighbours at 2.38–3.08 Å.

The relaxation of S6 on the coarser k-mesh, printed by the script:
step   energy/eV  volume/Å³  force/(eV/Å)  pressure/GPa  cycles
   1  -418.44157    572.369        0.0798        -2.874      14
   2  -418.58316    558.702        0.0149         0.172      16
   3  -418.58433    559.405        0.0019         0.208      16
   4  -418.57254    562.617        0.0258        -0.791      19
   5  -418.58292    560.031        0.0025        -0.121      18

VASP's OSZICAR for S6, on the final 6×6×2 k-mesh:
       N       E                     dE             d eps       ncg     rms          rms(c)
DAV:   1    -0.420263376462E+03   -0.42026E+03   -0.18268E+01 16392   0.327E+01    0.157E+01
DAV:   2    -0.419327281145E+03    0.93610E+00   -0.19273E+01 15440   0.425E+01    0.112E+01
DAV:   3    -0.418538716641E+03    0.78856E+00   -0.38932E+00 15768   0.230E+01    0.289E+00
DAV:   4    -0.418565273070E+03   -0.26556E-01   -0.39871E-01 16616   0.769E+00    0.229E+00
DAV:   5    -0.418566155007E+03   -0.88194E-03   -0.87637E-02 15552   0.436E+00    0.107E+00
DAV:   6    -0.418563635169E+03    0.25198E-02   -0.60335E-02 17080   0.305E+00    0.444E-01
DAV:   7    -0.418564209879E+03   -0.57471E-03   -0.10764E-02 17088   0.930E-01    0.172E-01
DAV:   8    -0.418564342693E+03   -0.13281E-03   -0.25070E-03 16960   0.404E-01    0.134E-01
DAV:   9    -0.418564379945E+03   -0.37252E-04   -0.53256E-04 14072   0.939E-02    0.125E-01
DAV:  10    -0.418564375364E+03    0.45806E-05   -0.35350E-05  8280   0.458E-02
   1 F= -.41856438E+03 E0= -.41854883E+03  d E =-.310819E-01

S7, as DFT relaxed it:
P1; a 5.607, b 8.489, c 11.724, α 90.0, β 90.1, γ 90.0
Zn 0.063 0.122 0.654
Zn 0.563 0.153 0.851
Zn 0.066 0.882 0.831
Zn 0.562 0.851 0.636
Zn 0.564 0.490 0.880
Zn 0.063 0.511 0.605
Zn 0.064 0.490 0.880
Zn 0.562 0.511 0.605
Zn 0.302 0.345 0.230
Zn 0.564 0.152 0.349
Zn 0.063 0.880 0.330
Zn 0.564 0.846 0.134
Zn 0.565 0.491 0.382
Zn 0.057 0.519 0.099
Zn 0.058 0.491 0.384
Zn 0.569 0.517 0.100
Si 0.563 0.849 0.854
Si 0.063 0.827 0.619
Si 0.065 0.177 0.866
Si 0.562 0.156 0.631
Si 0.562 0.846 0.354
Si 0.063 0.830 0.120
Si 0.058 0.172 0.364
Si 0.572 0.149 0.130
Cu 0.308 0.004 0.996
Cu 0.821 0.003 0.992
Cu 0.310 0.301 0.009
Cu 0.820 0.300 0.007
Cu 0.814 0.703 0.481
Cu 0.309 0.702 0.480
Cu 0.311 0.661 0.750
Cu 0.815 0.662 0.749
Cu 0.816 0.341 0.735
Cu 0.311 0.341 0.735
Cu 0.310 0.001 0.492
Cu 0.815 0.000 0.493
Cu 0.308 0.299 0.504
Cu 0.816 0.299 0.505
Cu 0.820 0.705 0.976
Cu 0.309 0.704 0.978
Cu 0.308 0.659 0.250
Cu 0.817 0.660 0.251
Cu 0.816 0.342 0.234
Cu 0.053 0.111 0.162
Zn has 8 to 12 neighbours at 2.50–2.91 Å; Si has 8 or 9 neighbours at 2.37–2.74 Å; Cu has 10 or 12 neighbours at 2.37–2.88 Å.

The relaxation of S7 on the coarser k-mesh, printed by the script:
step   energy/eV  volume/Å³  force/(eV/Å)  pressure/GPa  cycles
   1  -418.44108    569.605        0.1312        -2.925      13
   2  -418.58946        560        0.0247        -0.707      15
   3  -418.60005    556.684        0.0099        -0.013      19
   4  -418.48253    556.684        0.0841         0.123      13
   5  -418.51097    558.027        0.0232        -0.064      16

VASP's OSZICAR for S7, on the final 6×4×3 k-mesh:
       N       E                     dE             d eps       ncg     rms          rms(c)
DAV:   1    -0.418907440972E+03   -0.41891E+03   -0.10340E+01 36552   0.320E+01    0.666E+00
DAV:   2    -0.418534073959E+03    0.37337E+00   -0.32193E+00 29896   0.330E+01    0.418E+00
DAV:   3    -0.418531645274E+03    0.24287E-02   -0.86193E-01 28048   0.177E+01    0.256E+00
DAV:   4    -0.418525719386E+03    0.59259E-02   -0.14524E-01 27072   0.739E+00    0.161E+00
DAV:   5    -0.418525874229E+03   -0.15484E-03   -0.59494E-02 31608   0.504E+00    0.451E-01
DAV:   6    -0.418524850402E+03    0.10238E-02   -0.23025E-02 30512   0.280E+00    0.336E-01
DAV:   7    -0.418524911225E+03   -0.60822E-04   -0.61433E-03 29768   0.886E-01    0.235E-01
DAV:   8    -0.418524825644E+03    0.85580E-04   -0.12910E-03 29944   0.337E-01    0.106E-01
DAV:   9    -0.418524681848E+03    0.14380E-03   -0.60607E-04 30536   0.408E-01    0.701E-02
DAV:  10    -0.418524704624E+03   -0.22776E-04   -0.10320E-04 23968   0.154E-01    0.336E-02
DAV:  11    -0.418524704064E+03    0.56032E-06   -0.25136E-05 12936   0.668E-02
   1 F= -.41852470E+03 E0= -.41851099E+03  d E =-.274241E-01

S197, as DFT relaxed it:
P222; a 5.704, b 5.821, c 16.942, α 90.0, β 90.0, γ 90.0
Zn 4u 0.755 0.761 0.076
Zn 4u 0.750 0.197 0.433
Zn 4u 0.750 0.266 0.251
Zn 4u 0.250 0.268 0.251
Si 4u 0.250 0.238 0.418
Si 4u 0.750 0.245 0.081
Cu 2s 0.000 0.500 0.156
Cu 1c 0.000 0.500 0.000
Cu 2r 0.500 0.000 0.166
Cu 2q 0.000 0.000 0.166
Cu 2t 0.500 0.500 0.347
Cu 2s 0.000 0.500 0.349
Cu 2q 0.000 0.000 0.332
Cu 2r 0.500 0.000 0.333
Cu 1b 0.500 0.000 0.000
Cu 2t 0.500 0.500 0.156
Cu 1h 0.500 0.500 0.500
Cu 1g 0.000 0.500 0.500
Zn has 6 to 11 neighbours at 2.39–2.85 Å; Si has 7 or 8 neighbours at 2.39–2.65 Å; Cu has 10 to 14 neighbours at 2.39–2.93 Å.

The relaxation of S197 on the coarser k-mesh, printed by the script:
step   energy/eV  volume/Å³  force/(eV/Å)  pressure/GPa  cycles
   1  -418.20679    575.055        0.0745        -2.894      14
   2  -418.32804    567.941        0.0415        -1.308      17
   3  -418.35599    561.623        0.0268         0.109      17
   4  -418.35922      561.4        0.0177         0.205      14
   5  -418.36228    562.286        0.0026        -0.215      15
   6  -418.36239    561.512        0.0025         0.367      17
   7  -418.36251        562        0.0005        -0.111      16
   8  -418.30136        562          0.09          0.13      15
   9  -418.34377    562.487        0.0331        -0.014      14

VASP's OSZICAR for S197, on the final 6×6×2 k-mesh:
       N       E                     dE             d eps       ncg     rms          rms(c)
DAV:   1    -0.419424711663E+03   -0.41942E+03   -0.16241E+01 31544   0.395E+01    0.999E+00
DAV:   2    -0.418735359738E+03    0.68935E+00   -0.89749E+00 27624   0.525E+01    0.769E+00
DAV:   3    -0.418413791907E+03    0.32157E+00   -0.40515E+00 25968   0.425E+01    0.394E+00
DAV:   4    -0.418329416020E+03    0.84376E-01   -0.10455E+00 26448   0.181E+01    0.212E+00
DAV:   5    -0.418356341449E+03   -0.26925E-01   -0.48389E-01 25688   0.101E+01    0.150E+00
DAV:   6    -0.418361109487E+03   -0.47680E-02   -0.12504E-01 22584   0.550E+00    0.914E-01
DAV:   7    -0.418361719448E+03   -0.60996E-03   -0.35270E-02 26392   0.302E+00    0.647E-01
DAV:   8    -0.418360801109E+03    0.91834E-03   -0.17802E-02 25088   0.215E+00    0.306E-01
DAV:   9    -0.418360735140E+03    0.65969E-04   -0.57829E-03 25520   0.154E+00    0.150E-01
DAV:  10    -0.418360356915E+03    0.37823E-03   -0.15490E-03 25288   0.688E-01    0.927E-02
DAV:  11    -0.418360270772E+03    0.86143E-04   -0.48365E-04 27504   0.445E-01    0.750E-02
DAV:  12    -0.418360259256E+03    0.11517E-04   -0.28655E-04 26104   0.213E-01    0.327E-02
DAV:  13    -0.418360256195E+03    0.30603E-05   -0.59010E-05 13408   0.877E-02
   1 F= -.41836026E+03 E0= -.41834378E+03  d E =-.329457E-01

S1273, as DFT relaxed it:
P21212; a 6.490, b 9.599, c 4.581, α 90.0, β 90.0, γ 90.0
Zn 4c 0.893 0.373 0.228
Zn 4c 0.154 0.144 0.248
Si 4c 0.776 0.119 0.505
Cu 4c 0.801 0.090 0.002
Cu 4c 0.036 0.243 0.745
Cu 2b 0.500 0.000 0.270
Zn has 12 or 13 neighbours at 2.53–2.96 Å; Si has 5 neighbours at 2.30–2.38 Å; Cu has 8 to 12 neighbours at 2.30–2.71 Å.

The relaxation of S1273 on the coarser k-mesh, printed by the script:
step   energy/eV  volume/Å³  force/(eV/Å)  pressure/GPa  cycles
   1  -208.65089    291.764        0.0961        -2.633      13
   2  -208.72536    286.473        0.0474        -0.537      15
   3  -208.72763    284.249        0.0351         0.673      15
   4  -208.73579    285.407        0.0068         0.026      16

VASP's OSZICAR for S1273, on the final 7×5×4 k-mesh:
       N       E                     dE             d eps       ncg     rms          rms(c)
DAV:   1    -0.212964035292E+03   -0.21296E+03   -0.27479E+01 19240   0.517E+01    0.231E+01
DAV:   2    -0.211094994727E+03    0.18690E+01   -0.43964E+01 17686   0.111E+02    0.170E+01
DAV:   3    -0.208724242784E+03    0.23708E+01   -0.99137E+00 15714   0.453E+01    0.282E+00
DAV:   4    -0.208762766251E+03   -0.38523E-01   -0.70007E-01 15416   0.977E+00    0.226E+00
DAV:   5    -0.208764632554E+03   -0.18663E-02   -0.98908E-02 14020   0.343E+00    0.170E+00
DAV:   6    -0.208767967135E+03   -0.33346E-02   -0.33970E-02 14528   0.220E+00    0.584E-01
DAV:   7    -0.208764710166E+03    0.32570E-02   -0.21158E-02 15144   0.263E+00    0.132E-01
DAV:   8    -0.208764844478E+03   -0.13431E-03   -0.28056E-03 15672   0.599E-01    0.157E-01
DAV:   9    -0.208764820988E+03    0.23490E-04   -0.24931E-04 15712   0.234E-01    0.885E-02
DAV:  10    -0.208764776372E+03    0.44617E-04   -0.11926E-04 11640   0.186E-01    0.368E-02
DAV:  11    -0.208764760615E+03    0.15757E-04   -0.40041E-05  9368   0.919E-02    0.908E-03
DAV:  12    -0.208764760398E+03    0.21721E-06   -0.16987E-05  7304   0.399E-02
   1 F= -.20876476E+03 E0= -.20875575E+03  d E =-.180281E-01

S1322, as DFT relaxed it:
P1; a 4.735, b 6.403, c 9.257, α 89.9, β 89.9, γ 88.5
Zn 0.467 0.518 0.569
Zn 0.247 0.090 0.625
Zn 0.749 0.600 0.868
Zn 0.253 0.259 0.372
Zn 0.740 0.759 0.123
Zn 0.981 0.031 0.949
Zn 0.790 0.521 0.357
Zn 0.522 0.331 0.054
Si 0.217 0.737 0.744
Si 0.727 0.228 0.759
Si 0.273 0.634 0.259
Si 0.776 0.122 0.242
Cu 0.481 0.976 0.884
Cu 0.027 0.878 0.412
Cu 0.021 0.381 0.121
Cu 0.970 0.483 0.619
Cu 0.285 0.002 0.161
Cu 0.743 0.186 0.500
Cu 0.247 0.678 0.000
Cu 0.526 0.877 0.392
Cu 0.222 0.354 0.840
Cu 0.737 0.855 0.649
Zn has 8 to 15 neighbours at 2.41–3.10 Å; Si has 8 or 9 neighbours at 2.32–2.74 Å; Cu has 8 to 12 neighbours at 2.32–2.89 Å.

The relaxation of S1322 on the coarser k-mesh, printed by the script:
step   energy/eV  volume/Å³  force/(eV/Å)  pressure/GPa  cycles
   1  -208.51756    286.464        0.1227        -2.785      13
   2  -208.59719    280.555        0.0341         0.111      15
   3  -208.59789      280.5        0.0343        -0.041      16

VASP's OSZICAR for S1322, on the final 7×5×4 k-mesh:
       N       E                     dE             d eps       ncg     rms          rms(c)
DAV:   1    -0.209728652338E+03   -0.20973E+03   -0.90166E+00 32952   0.321E+01    0.123E+01
DAV:   2    -0.209277172260E+03    0.45148E+00   -0.10253E+01 29200   0.556E+01    0.906E+00
DAV:   3    -0.208698664742E+03    0.57851E+00   -0.21959E+00 26924   0.325E+01    0.257E+00
DAV:   4    -0.208711489906E+03   -0.12825E-01   -0.45627E-01 29544   0.953E+00    0.204E+00
DAV:   5    -0.208719730704E+03   -0.82408E-02   -0.10834E-01 31264   0.379E+00    0.147E+00
DAV:   6    -0.208721759376E+03   -0.20287E-02   -0.24458E-02 30632   0.257E+00    0.596E-01
DAV:   7    -0.208720242522E+03    0.15169E-02   -0.15611E-02 26200   0.272E+00    0.316E-01
DAV:   8    -0.208720031295E+03    0.21123E-03   -0.28914E-03 34176   0.982E-01    0.236E-01
DAV:   9    -0.208720038681E+03   -0.73864E-05   -0.72500E-04 30736   0.268E-01    0.197E-01
DAV:  10    -0.208720000601E+03    0.38080E-04   -0.13373E-04 25168   0.317E-01    0.125E-01
DAV:  11    -0.208719978878E+03    0.21724E-04   -0.18328E-04 26608   0.207E-01    0.468E-02
DAV:  12    -0.208719968626E+03    0.10251E-04   -0.76307E-05 23824   0.215E-01    0.137E-02
DAV:  13    -0.208719968365E+03    0.26187E-06   -0.17136E-05 13040   0.424E-02
   1 F= -.20871997E+03 E0= -.20871212E+03  d E =-.157053E-01

S1473, as DFT relaxed it:
Pc; a 4.814, b 6.445, c 10.270, α 90.0, β 117.4, γ 90.0
Zn 2a 0.845 0.155 0.614
Zn 2a 0.615 0.666 0.862
Zn 2a 0.342 0.086 0.124
Zn 2a 0.545 0.584 0.547
Si 2a 0.974 0.787 0.731
Si 2a 0.489 0.302 0.754
Cu 2a 0.359 0.050 0.879
Cu 2a 0.097 0.539 0.604
Cu 2a 0.850 0.036 0.870
Cu 2a 0.029 0.587 0.333
Cu 2a 0.236 0.254 0.491
Zn has 8 to 13 neighbours at 2.44–2.92 Å; Si has 7 or 8 neighbours at 2.31–2.77 Å; Cu has 8 to 12 neighbours at 2.31–2.79 Å.

The relaxation of S1473 on the coarser k-mesh, printed by the script:
step   energy/eV  volume/Å³  force/(eV/Å)  pressure/GPa  cycles
   1  -208.50036    289.014        0.0914        -2.793      14
   2  -208.56951    282.772        0.0124         0.009      15

VASP's OSZICAR for S1473, on the final 7×5×4 k-mesh:
       N       E                     dE             d eps       ncg     rms          rms(c)
DAV:   1    -0.209733266702E+03   -0.20973E+03   -0.95827E+00 21912   0.286E+01    0.119E+01
DAV:   2    -0.209269287483E+03    0.46398E+00   -0.10705E+01 19144   0.490E+01    0.893E+00
DAV:   3    -0.208680467600E+03    0.58882E+00   -0.22783E+00 17576   0.300E+01    0.268E+00
DAV:   4    -0.208689209348E+03   -0.87417E-02   -0.39765E-01 17944   0.894E+00    0.192E+00
DAV:   5    -0.208698240083E+03   -0.90307E-02   -0.10773E-01 19104   0.378E+00    0.121E+00
DAV:   6    -0.208698231098E+03    0.89853E-05   -0.20120E-02 16528   0.211E+00    0.385E-01
DAV:   7    -0.208697876333E+03    0.35476E-03   -0.62295E-03 18480   0.180E+00    0.264E-01
DAV:   8    -0.208697924536E+03   -0.48203E-04   -0.18083E-03 20872   0.725E-01    0.219E-01
DAV:   9    -0.208697838801E+03    0.85735E-04   -0.67925E-04 18880   0.486E-01    0.708E-02
DAV:  10    -0.208697832229E+03    0.65726E-05   -0.10714E-04 18032   0.273E-01    0.443E-02
DAV:  11    -0.208697835830E+03   -0.36016E-05   -0.38145E-05 12472   0.971E-02
   1 F= -.20869784E+03 E0= -.20868860E+03  d E =-.184627E-01

Zn5Cu6Si, as DFT relaxed it:
Cmmm; a 4.127, b 12.400, c 5.728, α 90.0, β 90.0, γ 90.0
Zn 4j 0.000 0.831 0.500
Zn 4i 0.500 0.673 0.000
Zn 2c 0.500 0.000 0.500
Si 2b 0.500 0.000 0.000
Cu 8n 0.000 0.661 0.247
Cu 4k 0.000 0.000 0.761
Zn has 8 or 12 neighbours at 2.46–2.88 Å; Si has 8 neighbours at 2.45–2.48 Å; Cu has 14 neighbours at 2.45–3.02 Å.

The relaxation of Zn5Cu6Si on the coarser k-mesh, printed by the script:
step   energy/eV  volume/Å³  force/(eV/Å)  pressure/GPa  cycles
   1  -115.44627    148.718        0.0436         -1.95      11
   2  -115.46249    146.533        0.0063         0.007      14

VASP's OSZICAR for Zn5Cu6Si, on the final 9×6×6 k-mesh:
       N       E                     dE             d eps       ncg     rms          rms(c)
DAV:   1    -0.115899485282E+03   -0.11590E+03   -0.46996E+00 28192   0.230E+01    0.774E+00
DAV:   2    -0.115680021587E+03    0.21946E+00   -0.47613E+00 24648   0.332E+01    0.524E+00
DAV:   3    -0.115443599704E+03    0.23642E+00   -0.98318E-01 28258   0.193E+01    0.107E+00
DAV:   4    -0.115448483315E+03   -0.48836E-02   -0.80583E-02 25098   0.529E+00    0.843E-01
DAV:   5    -0.115448115997E+03    0.36732E-03   -0.14056E-02 28108   0.233E+00    0.400E-01
DAV:   6    -0.115448249049E+03   -0.13305E-03   -0.26684E-03 26744   0.811E-01    0.139E-01
DAV:   7    -0.115448265956E+03   -0.16907E-04   -0.10213E-03 26252   0.819E-01    0.473E-02
DAV:   8    -0.115448290206E+03   -0.24250E-04   -0.13581E-04 25712   0.222E-01    0.442E-02
DAV:   9    -0.115448294487E+03   -0.42810E-05   -0.96711E-06 14704   0.118E-01    0.254E-02
DAV:  10    -0.115448294151E+03    0.33607E-06   -0.19437E-05 17054   0.881E-02
   1 F= -.11544829E+03 E0= -.11544295E+03  d E =-.106798E-01

ZnCu6Si, as DFT relaxed it:
P-6m2; a 5.087, b 5.087, c 4.122, α 90.0, β 90.0, γ 120.0
Zn 1a 0.000 0.000 0.000
Cu 3j 0.501 0.499 0.000
Cu 3k 0.168 0.832 0.500
Si 1f 0.667 0.333 0.500
Zn has 12 neighbours at 2.54 Å; Cu has 12 neighbours at 2.52–2.56 Å; Si has 12 neighbours at 2.52–2.54 Å.

The relaxation of ZnCu6Si on the coarser k-mesh, printed by the script:
step  energy/eV  volume/Å³  force/(eV/Å)  pressure/GPa  cycles
   1   -80.9629     93.791        0.1093        -2.327      19
   2  -80.97596      92.37        0.0032         0.005      14

VASP's OSZICAR for ZnCu6Si, on the final 8×8×8 k-mesh:
       N       E                     dE             d eps       ncg     rms          rms(c)
DAV:   1    -0.815615209559E+02   -0.81562E+02   -0.33955E+00  8016   0.329E+01    0.832E+00
DAV:   2    -0.813359396260E+02    0.22558E+00   -0.33978E+00  6944   0.502E+01    0.571E+00
DAV:   3    -0.811589995325E+02    0.17694E+00   -0.90159E-01  6720   0.314E+01    0.166E+00
DAV:   4    -0.811372420837E+02    0.21757E-01   -0.10436E-01  6952   0.922E+00    0.100E+00
DAV:   5    -0.811419691687E+02   -0.47271E-02   -0.49565E-02  7944   0.250E+00    0.718E-01
DAV:   6    -0.811424603173E+02   -0.49115E-03   -0.29551E-03  9992   0.110E+00    0.294E-01
DAV:   7    -0.811421411154E+02    0.31920E-03   -0.19019E-03  7776   0.144E+00    0.107E-01
DAV:   8    -0.811421661494E+02   -0.25034E-04   -0.27970E-04  8664   0.138E-01    0.714E-02
DAV:   9    -0.811421595236E+02    0.66257E-05   -0.53341E-05  6504   0.190E-01    0.307E-02
DAV:  10    -0.811421594713E+02    0.52294E-07   -0.55177E-06  5056   0.608E-02
   1 F= -.81142159E+02 E0= -.81137596E+02  d E =-.912794E-02

Zn3Cu, as DFT relaxed it:
P63/mmc; a 5.355, b 5.355, c 4.183, α 90.0, β 90.0, γ 120.0
Zn 6h 0.169 0.339 0.250
Cu 2d 0.333 0.667 0.750
Zn has 12 neighbours at 2.59–2.72 Å; Cu has 12 neighbours at 2.59–2.68 Å.

The relaxation of Zn3Cu on the coarser k-mesh, printed by the script:
step  energy/eV  volume/Å³  force/(eV/Å)  pressure/GPa  cycles
   1  -72.87086    104.365        0.0107        -0.597      11
   2  -72.87265    103.903         0.004         0.098      13
   3  -72.87442    103.898        0.0016         0.056      12

VASP's OSZICAR for Zn3Cu, on the final 8×7×7 k-mesh:
       N       E                     dE             d eps       ncg     rms          rms(c)
DAV:   1    -0.730459161683E+02   -0.73046E+02   -0.34715E+00  7408   0.337E+01    0.526E+00
DAV:   2    -0.728794873853E+02    0.16643E+00   -0.27216E+00  6464   0.359E+01    0.393E+00
DAV:   3    -0.727681463369E+02    0.11134E+00   -0.53006E-01  6800   0.139E+01    0.524E-01
DAV:   4    -0.727645759668E+02    0.35704E-02   -0.37884E-02  7236   0.508E+00    0.249E-01
DAV:   5    -0.727649122310E+02   -0.33626E-03   -0.46968E-03  7488   0.710E-01    0.178E-01
DAV:   6    -0.727649797871E+02   -0.67556E-04   -0.31494E-04  7652   0.312E-01    0.805E-02
DAV:   7    -0.727648736492E+02    0.10614E-03   -0.15832E-04  7584   0.180E-01    0.116E-02
DAV:   8    -0.727648795598E+02   -0.59106E-05   -0.12404E-05  5136   0.643E-02    0.743E-03
DAV:   9    -0.727648727780E+02    0.67818E-05   -0.19212E-06  3532   0.266E-02    0.312E-03
DAV:  10    -0.727648728436E+02   -0.65631E-07   -0.90332E-07  3084   0.181E-02
   1 F= -.72764873E+02 E0= -.72758824E+02  d E =-.120983E-01

Zn2Cu8Si, as DFT relaxed it:
C2/m; a 12.842, b 3.663, c 5.700, α 90.0, β 106.1, γ 90.0
Zn 4i 0.278 0.500 0.359
Cu 4i 0.411 0.000 0.558
Cu 4i 0.178 0.500 0.911
Cu 4i 0.364 0.500 0.823
Cu 4i 0.457 0.500 0.274
Si 2b 0.000 0.500 0.000
Zn has 12 neighbours at 2.48–2.67 Å; Cu has 12 neighbours at 2.46–2.62 Å; Si has 12 neighbours at 2.46–2.56 Å.

The relaxation of Zn2Cu8Si on the coarser k-mesh, printed by the script:
step   energy/eV  volume/Å³  force/(eV/Å)  pressure/GPa  cycles
   1  -110.93217    130.571         0.132        -2.021      13
   2  -110.95122    128.804        0.0115        -0.113      16

VASP's OSZICAR for Zn2Cu8Si, on the final 10×6×6 k-mesh:
       N       E                     dE             d eps       ncg     rms          rms(c)
DAV:   1    -0.111702748483E+03   -0.11170E+03   -0.51920E+00 34624   0.449E+01    0.110E+01
DAV:   2    -0.111404601539E+03    0.29815E+00   -0.68668E+00 31280   0.704E+01    0.857E+00
DAV:   3    -0.110884581727E+03    0.52002E+00   -0.15029E+00 28852   0.387E+01    0.177E+00
DAV:   4    -0.110898825942E+03   -0.14244E-01   -0.35441E-01 32552   0.938E+00    0.158E+00
DAV:   5    -0.110909507511E+03   -0.10682E-01   -0.11718E-01 33234   0.359E+00    0.921E-01
DAV:   6    -0.110910913329E+03   -0.14058E-02   -0.11486E-02 36040   0.162E+00    0.839E-01
DAV:   7    -0.110910637834E+03    0.27550E-03   -0.50573E-03 34478   0.214E+00    0.446E-01
DAV:   8    -0.110910418494E+03    0.21934E-03   -0.23933E-03 47416   0.120E+00    0.206E-01
DAV:   9    -0.110910457706E+03   -0.39212E-04   -0.36300E-04 45976   0.337E-01    0.191E-01
DAV:  10    -0.110910448849E+03    0.88571E-05   -0.58363E-05 28880   0.168E-01    0.157E-01
DAV:  11    -0.110910430134E+03    0.18714E-04   -0.44387E-05 34896   0.120E-01    0.102E-01
DAV:  12    -0.110910425844E+03    0.42905E-05   -0.94805E-06 19664   0.392E-02    0.729E-02
DAV:  13    -0.110910423220E+03    0.26240E-05   -0.37774E-06 16680   0.331E-02
   1 F= -.11091042E+03 E0= -.11090358E+03  d E =-.136961E-01

Zn5Cu4, as DFT relaxed it:
I4/mmm; a 7.879, b 7.879, c 3.609, α 90.0, β 90.0, γ 90.0
Zn 8i 0.000 0.673 0.000
Zn 2a 0.000 0.000 0.000
Cu 8h 0.833 0.167 0.500
Zn has 12 neighbours at 2.57–2.72 Å; Cu has 12 neighbours at 2.57–2.63 Å.

The relaxation of Zn5Cu4 on the coarser k-mesh, printed by the script:
step  energy/eV  volume/Å³  force/(eV/Å)  pressure/GPa  cycles
   1  -85.49294    113.401          0.04         -1.56      11
   2  -85.50162    112.027        0.0043        -0.026      15
   3  -85.49871    111.479        0.0288         0.685      13
   4  -85.50178    112.024        0.0028         0.035      15

VASP's OSZICAR for Zn5Cu4, on the final 10×6×6 k-mesh:
       N       E                     dE             d eps       ncg     rms          rms(c)
DAV:   1    -0.857959514620E+02   -0.85796E+02   -0.40324E+00 19936   0.338E+01    0.653E+00
DAV:   2    -0.855688885798E+02    0.22706E+00   -0.35818E+00 17374   0.364E+01    0.432E+00
DAV:   3    -0.854305405347E+02    0.13835E+00   -0.73275E-01 19762   0.188E+01    0.497E-01
DAV:   4    -0.854286312361E+02    0.19093E-02   -0.42454E-02 19692   0.592E+00    0.224E-01
DAV:   5    -0.854290465914E+02   -0.41536E-03   -0.58330E-03 19596   0.156E+00    0.123E-01
DAV:   6    -0.854290646758E+02   -0.18084E-04   -0.62760E-04 17494   0.115E+00    0.481E-02
DAV:   7    -0.854290484483E+02    0.16228E-04   -0.16032E-04 20348   0.637E-01    0.161E-02
DAV:   8    -0.854290192619E+02    0.29186E-04   -0.59961E-05 21310   0.210E-01    0.546E-03
DAV:   9    -0.854290180261E+02    0.12358E-05   -0.99926E-06 12626   0.143E-01
   1 F= -.85429018E+02 E0= -.85422345E+02  d E =-.133454E-01

Zn4Cu5, as DFT relaxed it:
I4/mmm; a 7.713, b 7.713, c 3.704, α 90.0, β 90.0, γ 90.0
Zn 8i 0.000 0.324 0.000
Cu 2a 0.000 0.000 0.000
Cu 8h 0.834 0.834 0.500
Zn has 12 neighbours at 2.50–2.71 Å; Cu has 12 neighbours at 2.50–2.61 Å.

The relaxation of Zn4Cu5 on the coarser k-mesh, printed by the script:
step  energy/eV  volume/Å³  force/(eV/Å)  pressure/GPa  cycles
   1  -87.47702    111.638        0.0851        -1.801      11
   2  -87.49009    110.103        0.0031         0.053      14
   3  -87.48903    109.984        0.0122         0.194      14
   4  -87.49021    110.158        0.0006        -0.019      16

VASP's OSZICAR for Zn4Cu5, on the final 10×6×6 k-mesh:
       N       E                     dE             d eps       ncg     rms          rms(c)
DAV:   1    -0.877923566510E+02   -0.87792E+02   -0.35882E+00 20960   0.303E+01    0.577E+00
DAV:   2    -0.875786161667E+02    0.21374E+00   -0.29830E+00 17116   0.305E+01    0.374E+00
DAV:   3    -0.874671446675E+02    0.11147E+00   -0.55541E-01 20060   0.147E+01    0.459E-01
DAV:   4    -0.874670778618E+02    0.66806E-04   -0.31209E-02 19614   0.486E+00    0.153E-01
DAV:   5    -0.874673220700E+02   -0.24421E-03   -0.34710E-03 18758   0.829E-01    0.101E-01
DAV:   6    -0.874673458343E+02   -0.23764E-04   -0.50190E-04 19800   0.324E-01    0.470E-02
DAV:   7    -0.874673451753E+02    0.65904E-06   -0.12531E-04 21478   0.161E-01    0.261E-02
DAV:   8    -0.874673170637E+02    0.28112E-04   -0.39087E-05 19074   0.467E-02    0.690E-03
DAV:   9    -0.874673174933E+02   -0.42961E-06   -0.94264E-07  9050   0.172E-02
   1 F= -.87467317E+02 E0= -.87462586E+02  d E =-.946318E-02
